# The study of a defect in HSE06 for F1-1: BaMgZnCd2O5

Its self-consistent runs, the preliminary ones and those for corrections included. Energies and band edges depend on the cutoff and k-points, and different programs and functionals share no zero. A gap that is reported also takes in k-points off these meshes
| Program | Functional | Cutoff (eV) | Cell | Å³/atom | k-points | Energy (eV) | Band edges on its mesh (eV) | Pressure (GPa) | Largest force (eV/Å) |
| --- | --- | --- | --- | --- | --- | --- | --- | --- | --- |
| Our DFT code | r2scan+rvv10 | 500 | Ba2Mg2Cd4Zn2O10 | 13.489 | 24 | −61187.29159 | 9.8094 10.9290 | −0.042 | 0.0826 |
| Our DFT code | r2scan+rvv10 | 500 | Ba2Mg2Cd4Zn2O10 | 13.478 | 24 | −61187.29322 | 9.8221 10.9363 | −0.000 | 0.0001 |
| Our DFT code | r2scan+rvv10 | 500 | Ba2Mg2Cd4Zn2O10 | 13.478 | 68 | −61187.29347 | 9.8347 10.9363 | 0.000 | 0.0003 |
| Our DFT code | r2scan (the frozen core as stored) | 500 | Ba2Mg2Cd4Zn2O10 | 13.478 | 24 | −61204.45871 | 9.8393 10.9881 | 1.411 | 0.0148 |
| Our DFT code | r2scan (the frozen core as stored) | 500 | Ba2Mg2Cd4Zn2O10 | 13.478 | 68 | −61204.45894 | 9.8518 10.9881 | 1.412 | 0.0147 |
| Our DFT code | r2scan (the frozen core as stored) | 500 | Ba2Mg2Cd4Zn2O10 | 13.478 | 68 | −61204.45894 | 9.8518 10.9881 |  |  |
| Our DFT code | hse06 (the frozen core as stored) | 500 | Ba2Mg2Cd4Zn2O10 | 13.478 | 27 | −61109.18117 | 9.1832 11.0735 |  |  |
| Our DFT code | r2scan (the frozen core as stored) | 500 | Ba2Mg2Cd4Zn2O10 | 13.478 | 27 | −61204.45885 | 9.8857 10.9880 | 1.412 | 0.0148 |
| VASP | r2scan | 420 | Ba2Mg2Cd4Zn2O10 | 13.478 | 27 | −257.84442 |  | 0.638 | 0.1474 |
| VASP | r2scan+rvv10 | 420 | Ba2Mg2Cd4Zn2O10 | 13.478 | 27 | −253.43225 |  | −0.623 | 0.1406 |
| Our DFT code | r2scan | 500 | Ba2Mg2Cd4Zn2O10 | 13.478 | 24 | −61204.45705 | 9.8419 10.9892 | 1.432 | 0.0149 |
| Our DFT code | r2scan | 500 | Ba2Mg2Cd4Zn2O10 | 13.478 | 68 | −61204.45728 | 9.8544 10.9892 | 1.432 | 0.0149 |
| Our DFT code | r2scan | 500 | Ba2Mg2Cd4Zn2O10 | 13.478 | 24 | −61204.45705 | 9.8419 10.9892 |  |  |
| Our DFT code | r2scan | 500 | Ba2Mg2Cd4Zn2O10 | 13.478 | 32 | −61204.45723 | 9.8400 10.9891 |  |  |

Its other runs
| Program | Run | Functional | Cutoff or basis | Atoms | k-mesh | Charge | Energy (eV) | Levels round the gap (eV) |
| --- | --- | --- | --- | --- | --- | --- | --- | --- |
| VASP | supercell | pbesol | 300 eV | 120 | one point |  | −615.33832 | 2.156 2.230 3.404 4.402 |
| VASP | supercell | pbesol | 300 eV | 119 | one point | +2 | −613.39299 | 2.158 2.240 3.302 4.103 |
| VASP | supercell | pbesol | 300 eV | 119 | one point | +2 | −613.30849 | 2.104 2.285 2.874 3.936 |
| VASP | supercell | pbesol | 300 eV | 119 | one point | +2 | −612.50851 | 2.261 2.312 3.503 3.934 |
| VASP | supercell | pbesol | 300 eV | 119 | one point |  | −606.77387 | 2.289 3.308 3.992 4.649 |
| VASP | supercell | pbesol | 300 eV | 119 | one point |  | −606.77280 | 2.294 3.321 3.997 4.656 |
| VASP | supercell | pbesol | 300 eV | 119 | one point |  | −606.77345 | 2.295 3.321 4.000 4.657 |
| VASP | supercell | pbesol | 300 eV | 119 | one point | +1 | −610.10033 | 2.263 3.294 4.016 4.662; 2.208 2.276 3.351 4.096 |
| VASP | supercell | pbesol | 300 eV | 119 | one point | +1 | −610.10029 | 2.249 3.275 4.012 4.647; 2.188 2.262 3.331 4.091 |
| VASP | supercell | r2scan+rvv10 | 420 eV | 120 | one point |  | −1520.35010 | 1.768 1.848 3.408 4.487 |
| VASP | supercell | r2scan+rvv10 | 420 eV | 119 | one point | +2 | −1516.91753 | 1.802 1.874 3.276 4.027 |
| VASP | supercell | hse06 | 420 eV | 119 | one point | +2 | −705.16552 | 1.084 1.159 3.429 4.282 |
| VASP | supercell | hse06 | 420 eV | 120 | one point |  | −709.43749 | 1.060 1.118 3.558 4.746 |
| VASP | supercell | hse06 | 420 eV | 119 | one point | +1 | −701.86721 | 1.177 3.148 4.123 4.936; 1.125 1.190 3.503 4.368 |
